# Ordering by a cluster expansion and Monte Carlo: Zn4Cu5Si2

DFT here is VASP in r²SCAN+rVV10.

## The cells

The lattice of Zn4Cu5Si2 (F1), in its primitive cell (Å, degrees and fractional coordinates), with the shared sites' fillings Si 0.182, Cu 0.455, Zn 0.364
P2/m; a 6.146, b 2.672, c 8.734, α 90.0, β 90.5, γ 90.0
Si/Cu/Zn 0.661 0.000 0.607
Si/Cu/Zn 0.261 0.000 0.676
Si/Cu/Zn 0.339 0.000 0.393
Si/Cu/Zn 0.739 0.000 0.324
Si/Cu/Zn 0.208 0.000 0.973
Si/Cu/Zn 0.792 0.000 0.027
Si/Cu/Zn 0.063 0.500 0.207
Si/Cu/Zn 0.000 0.500 0.500
Si/Cu/Zn 0.937 0.500 0.793
Si/Cu/Zn 0.527 0.500 0.849
Si/Cu/Zn 0.473 0.500 0.151

The last line of VASP's OSZICAR on the fine mesh, in eV for the primitive cell
F1-1, 22 atoms: 1 F= -.20939352E+03 E0= -.20938573E+03  d E =-.155710E-01
F1-259, 44 atoms: 1 F= -.41790943E+03 E0= -.41789107E+03  d E =-.367082E-01
F1-433, 44 atoms: 1 F= -.41751995E+03 E0= -.41750012E+03  d E =-.396791E-01
F1-626, 44 atoms: 1 F= -.41712093E+03 E0= -.41710175E+03  d E =-.383509E-01
F1-747, 44 atoms: 1 F= -.41682226E+03 E0= -.41679626E+03  d E =-.519907E-01
O6, 22 atoms: 1 F= -.20835620E+03 E0= -.20834368E+03  d E =-.250540E-01
O7, 11 atoms: 1 F= -.10417240E+03 E0= -.10416638E+03  d E =-.120328E-01
O8, 11 atoms: 1 F= -.10416197E+03 E0= -.10415551E+03  d E =-.129073E-01
O9, 22 atoms: 1 F= -.20829675E+03 E0= -.20828372E+03  d E =-.260724E-01
O10, 22 atoms: 1 F= -.20818134E+03 E0= -.20816769E+03  d E =-.272987E-01
O11, 11 atoms: 1 F= -.10408716E+03 E0= -.10408041E+03  d E =-.134990E-01
F1-1130, 44 atoms: 1 F= -.41633861E+03 E0= -.41631404E+03  d E =-.491382E-01
O13, 11 atoms: 1 F= -.10408208E+03 E0= -.10407663E+03  d E =-.109161E-01
O14, 11 atoms: 1 F= -.10406714E+03 E0= -.10406070E+03  d E =-.128826E-01
O15, 22 atoms: 1 F= -.20811594E+03 E0= -.20810343E+03  d E =-.250089E-01
O16, 11 atoms: 1 F= -.10404262E+03 E0= -.10403659E+03  d E =-.120706E-01
O17, 11 atoms: 1 F= -.10401257E+03 E0= -.10400727E+03  d E =-.106005E-01
O18, 11 atoms: 1 F= -.10400541E+03 E0= -.10400004E+03  d E =-.107325E-01
O19, 22 atoms: 1 F= -.20798617E+03 E0= -.20797291E+03  d E =-.265225E-01
O20, 11 atoms: 1 F= -.10398253E+03 E0= -.10397648E+03  d E =-.121071E-01
O21, 11 atoms: 1 F= -.10396565E+03 E0= -.10395980E+03  d E =-.117092E-01
O22, 11 atoms: 1 F= -.10396442E+03 E0= -.10395807E+03  d E =-.127053E-01
O23, 22 atoms: 1 F= -.20792322E+03 E0= -.20791169E+03  d E =-.230467E-01
O24, 11 atoms: 1 F= -.10395821E+03 E0= -.10395240E+03  d E =-.116140E-01
O25, 11 atoms: 1 F= -.10393248E+03 E0= -.10392480E+03  d E =-.153561E-01
O26, 11 atoms: 1 F= -.10391205E+03 E0= -.10390622E+03  d E =-.116500E-01
O27, 11 atoms: 1 F= -.10391067E+03 E0= -.10390377E+03  d E =-.138071E-01
O28, 11 atoms: 1 F= -.10390282E+03 E0= -.10389774E+03  d E =-.101654E-01
O29, 11 atoms: 1 F= -.10389633E+03 E0= -.10388991E+03  d E =-.128321E-01
O30, 11 atoms: 1 F= -.10388610E+03 E0= -.10387853E+03  d E =-.151421E-01
O31, 11 atoms: 1 F= -.10388076E+03 E0= -.10387519E+03  d E =-.111536E-01
O32, 11 atoms: 1 F= -.10385708E+03 E0= -.10385155E+03  d E =-.110718E-01
O33, 22 atoms: 1 F= -.20769767E+03 E0= -.20768705E+03  d E =-.212453E-01
O34, 11 atoms: 1 F= -.10383422E+03 E0= -.10382494E+03  d E =-.185490E-01
O35, 11 atoms: 1 F= -.10382995E+03 E0= -.10382258E+03  d E =-.147514E-01
O36, 11 atoms: 1 F= -.10381354E+03 E0= -.10380676E+03  d E =-.135547E-01
O37, 11 atoms: 1 F= -.10379339E+03 E0= -.10378771E+03  d E =-.113523E-01
O38, 11 atoms: 1 F= -.10378000E+03 E0= -.10377356E+03  d E =-.128767E-01
O39, 11 atoms: 1 F= -.10377900E+03 E0= -.10377301E+03  d E =-.119712E-01
O40, 11 atoms: 1 F= -.10377853E+03 E0= -.10376984E+03  d E =-.173822E-01
O41, 11 atoms: 1 F= -.10375572E+03 E0= -.10374923E+03  d E =-.129840E-01
O42, 11 atoms: 1 F= -.10374369E+03 E0= -.10373614E+03  d E =-.150846E-01
O43, 11 atoms: 1 F= -.10373296E+03 E0= -.10372634E+03  d E =-.132471E-01
O44, 11 atoms: 1 F= -.10372499E+03 E0= -.10371949E+03  d E =-.109940E-01
O45, 11 atoms: 1 F= -.10372412E+03 E0= -.10371754E+03  d E =-.131708E-01
O46, 11 atoms: 1 F= -.10367852E+03 E0= -.10367095E+03  d E =-.151375E-01
O47, 11 atoms: 1 F= -.10366947E+03 E0= -.10366177E+03  d E =-.153991E-01
O48, 11 atoms: 1 F= -.10366488E+03 E0= -.10365881E+03  d E =-.121278E-01
O49, 11 atoms: 1 F= -.10365167E+03 E0= -.10364501E+03  d E =-.133063E-01
O50, 11 atoms: 1 F= -.10365040E+03 E0= -.10364302E+03  d E =-.147534E-01
O51, 11 atoms: 1 F= -.10364253E+03 E0= -.10363604E+03  d E =-.129828E-01
O52, 11 atoms: 1 F= -.10364254E+03 E0= -.10363589E+03  d E =-.133086E-01
O53, 11 atoms: 1 F= -.10363361E+03 E0= -.10362718E+03  d E =-.128546E-01
O54, 11 atoms: 1 F= -.10362625E+03 E0= -.10361761E+03  d E =-.172694E-01
O55, 11 atoms: 1 F= -.10359302E+03 E0= -.10358664E+03  d E =-.127447E-01
F1-SQS, 44 atoms: 1 F= -.41432628E+03 E0= -.41430088E+03  d E =-.508108E-01
O57, 11 atoms: 1 F= -.10357952E+03 E0= -.10357239E+03  d E =-.142628E-01
O58, 11 atoms: 1 F= -.10357095E+03 E0= -.10356382E+03  d E =-.142687E-01
O59, 11 atoms: 1 F= -.10355997E+03 E0= -.10355456E+03  d E =-.108266E-01
O60, 11 atoms: 1 F= -.10355544E+03 E0= -.10354904E+03  d E =-.127914E-01
O61, 11 atoms: 1 F= -.10355559E+03 E0= -.10354814E+03  d E =-.149083E-01
O62, 11 atoms: 1 F= -.10351328E+03 E0= -.10350652E+03  d E =-.135156E-01
O63, 11 atoms: 1 F= -.10351023E+03 E0= -.10350421E+03  d E =-.120542E-01
O64, 11 atoms: 1 F= -.10350020E+03 E0= -.10349398E+03  d E =-.124400E-01
O65, 11 atoms: 1 F= -.10350100E+03 E0= -.10349223E+03  d E =-.175401E-01
O66, 11 atoms: 1 F= -.10346927E+03 E0= -.10346390E+03  d E =-.107490E-01
O67, 11 atoms: 1 F= -.10346729E+03 E0= -.10345992E+03  d E =-.147324E-01
O68, 11 atoms: 1 F= -.10344522E+03 E0= -.10343993E+03  d E =-.105750E-01
O69, 11 atoms: 1 F= -.10336073E+03 E0= -.10335322E+03  d E =-.150230E-01
O70, 11 atoms: 1 F= -.10331323E+03 E0= -.10330654E+03  d E =-.133920E-01

Orderings in DFT, in meV per atom from the lowest. Those without an earlier name are named O with their rank
| Ordering | Atoms | Space group | Volume (Å³/atom) | Gap in r²SCAN+rVV10 (eV) | DFT | Predicted with it left out |
| --- | --- | --- | --- | --- | --- | --- |
| F1-1 | 22 | P2/m | 12.66 | 0.000 | 0.00 | 12.97 |
| F1-259 | 44 | P1 | 12.63 | 0.000 | 20.01 | 20.87 |
| F1-433 | 44 | P1 | 12.58 | 0.000 | 28.89 | 30.07 |
| F1-626 | 44 | P1 | 12.65 | 0.000 | 37.95 | 33.75 |
| F1-747 | 44 | P1 | 12.59 | 0.000 | 44.89 | 55.46 |
| O6 | 22 | P1 | 12.57 | 0.000 | 47.37 | 53.51 |
| O7 | 11 | Pm | 12.58 | 0.000 | 47.86 | 49.37 |
| O8 | 11 | Pm | 12.62 | 0.000 | 48.85 | 30.90 |
| O9 | 22 | P1 | 12.58 | 0.000 | 50.09 | 47.92 |
| O10 | 22 | P1 | 12.62 | 0.000 | 55.37 | 41.01 |
| O11 | 11 | Pm | 12.62 | 0.000 | 55.68 | 52.29 |
| F1-1130 | 44 | P1 | 12.58 | 0.000 | 55.85 | 51.40 |
| O13 | 11 | Pm | 12.63 | 0.000 | 56.02 | 70.28 |
| O14 | 11 | Pm | 12.56 | 0.000 | 57.47 | 61.17 |
| O15 | 22 | P1 | 12.61 | 0.000 | 58.29 | 50.18 |
| O16 | 11 | Pm | 12.63 | 0.000 | 59.66 | 61.43 |
| O17 | 11 | Pm | 12.67 | 0.000 | 62.33 | 63.38 |
| O18 | 11 | Pm | 12.58 | 0.000 | 62.98 | 62.28 |
| O19 | 22 | P1 | 12.59 | 0.000 | 64.22 | 68.09 |
| O20 | 11 | Pm | 12.70 | 0.000 | 65.13 | 65.41 |
| O21 | 11 | Pm | 12.63 | 0.000 | 66.64 | 66.73 |
| O22 | 11 | P1 | 12.65 | 0.000 | 66.80 | 76.36 |
| O23 | 22 | P1 | 12.57 | 0.000 | 67.00 | 76.72 |
| O24 | 11 | Pm | 12.73 | 0.000 | 67.31 | 72.89 |
| O25 | 11 | Pm | 12.70 | 0.000 | 69.82 | 71.71 |
| O26 | 11 | Pm | 12.66 | 0.000 | 71.51 | 79.56 |
| O27 | 11 | Pm | 12.67 | 0.000 | 71.74 | 69.87 |
| O28 | 11 | Pm | 12.64 | 0.000 | 72.28 | 76.37 |
| O29 | 11 | Pm | 12.69 | 0.000 | 73.00 | 72.15 |
| O30 | 11 | Pm | 12.76 | 0.000 | 74.03 | 77.16 |
| O31 | 11 | Pm | 12.65 | 0.000 | 74.33 | 84.71 |
| O32 | 11 | Pm | 12.71 | 0.000 | 76.48 | 79.97 |
| O33 | 22 | P1 | 12.60 | 0.000 | 77.21 | 77.51 |
| O34 | 11 | Pm | 12.68 | 0.000 | 78.90 | 85.27 |
| O35 | 11 | Pm | 12.73 | 0.000 | 79.12 | 77.86 |
| O36 | 11 | Pm | 12.70 | 0.000 | 80.56 | 80.49 |
| O37 | 11 | Pm | 12.70 | 0.000 | 82.29 | 79.03 |
| O38 | 11 | Pm | 12.68 | 0.000 | 83.57 | 88.36 |
| O39 | 11 | Pm | 12.65 | 0.000 | 83.62 | 78.91 |
| O40 | 11 | Pm | 12.62 | 0.000 | 83.91 | 99.91 |
| O41 | 11 | Pm | 12.77 | 0.000 | 85.79 | 81.27 |
| O42 | 11 | Pm | 12.68 | 0.000 | 86.97 | 84.48 |
| O43 | 11 | Pm | 12.73 | 0.000 | 87.87 | 81.17 |
| O44 | 11 | Pm | 12.74 | 0.000 | 88.49 | 95.89 |
| O45 | 11 | Pm | 12.65 | 0.000 | 88.67 | 80.68 |
| O46 | 11 | Pm | 12.65 | 0.000 | 92.90 | 84.90 |
| O47 | 11 | Pm | 12.73 | 0.000 | 93.74 | 97.30 |
| O48 | 11 | Pm | 12.73 | 0.000 | 94.00 | 72.61 |
| O49 | 11 | Pm | 12.76 | 0.000 | 95.26 | 81.08 |
| O50 | 11 | Pm | 12.73 | 0.000 | 95.44 | 92.47 |
| O51 | 11 | Pm | 12.63 | 0.000 | 96.07 | 85.67 |
| O52 | 11 | Pm | 12.70 | 0.000 | 96.09 | 85.79 |
| O53 | 11 | Pm | 12.72 | 0.000 | 96.88 | 85.38 |
| O54 | 11 | Pm | 12.84 | 0.000 | 97.75 | 97.48 |
| O55 | 11 | Pm | 12.73 | 0.000 | 100.57 | 118.30 |
| F1-SQS | 44 | P1 | 12.69 | 0.000 | 101.60 | 103.08 |
| O57 | 11 | Pm | 12.72 | 0.000 | 101.86 | 105.33 |
| O58 | 11 | Pm | 12.69 | 0.000 | 102.64 | 99.77 |
| O59 | 11 | Pm | 12.70 | 0.000 | 103.48 | 102.72 |
| O60 | 11 | Pm | 12.75 | 0.000 | 103.98 | 92.14 |
| O61 | 11 | Pm | 12.79 | 0.000 | 104.07 | 111.86 |
| O62 | 11 | Pm | 12.76 | 0.000 | 107.85 | 117.82 |
| O63 | 11 | Pm | 12.72 | 0.000 | 108.06 | 110.56 |
| O64 | 11 | Pm | 12.66 | 0.000 | 108.99 | 101.48 |
| O65 | 11 | Pm | 12.70 | 0.000 | 109.15 | 106.69 |
| O66 | 11 | P1 | 12.72 | 0.000 | 111.72 | 99.63 |
| O67 | 11 | Pm | 12.68 | 0.000 | 112.09 | 107.83 |
| O68 | 11 | Pm | 12.74 | 0.000 | 113.90 | 122.19 |
| O69 | 11 | P1 | 12.83 | 0.000 | 121.79 | 122.65 |
| O70 | 11 | Pm | 12.84 | 0.000 | 126.03 | 122.60 |

## The lowest new orderings as DFT relaxed them

O6: a 5.357, b 6.591, c 8.577, α 89.5, β 89.9, γ 114.1
Zn 0.839 0.670 0.617
Cu 0.635 0.261 0.673
Si 0.676 0.343 0.394
Zn 0.879 0.750 0.325
Cu 0.605 0.201 0.974
Zn 0.892 0.775 0.015
Zn 0.291 0.066 0.205
Cu 0.258 0.011 0.500
Cu 0.725 0.943 0.793
Cu 0.510 0.515 0.843
Cu 0.495 0.478 0.154
Si 0.350 0.691 0.627
Si 0.129 0.248 0.683
Zn 0.177 0.346 0.397
Zn 0.375 0.743 0.328
Zn 0.111 0.211 0.977
Si 0.392 0.774 0.007
Zn 0.784 0.066 0.205
Cu 0.761 0.011 0.500
Cu 0.227 0.943 0.793
Cu 0.015 0.515 0.843
Cu 0.993 0.478 0.154
Energy 47.37 meV per atom.

O7: a 2.648, b 6.057, c 8.634, α 88.0, β 90.0, γ 90.0
Si 0.000 0.316 0.385
Zn 0.000 0.747 0.324
Zn 0.000 0.644 0.603
Cu 0.000 0.251 0.678
Zn 1.000 0.795 0.029
Zn 0.000 0.238 0.978
Si 0.501 0.944 0.783
Cu 0.500 0.996 0.500
Cu 0.500 0.069 0.205
Cu 0.500 0.479 0.162
Cu 0.500 0.544 0.844
Energy 47.86 meV per atom.

O8: a 2.724, b 5.976, c 8.532, α 91.3, β 90.0, γ 90.0
Si 0.500 0.674 0.620
Si 0.500 0.246 0.680
Zn 0.500 0.326 0.377
Zn 0.500 0.746 0.330
Zn 0.500 0.211 0.985
Zn 0.500 0.780 0.022
Cu 0.000 0.050 0.205
Cu 0.000 0.018 0.503
Cu 0.000 0.932 0.792
Cu 0.000 0.513 0.841
Cu 0.000 0.480 0.153
Energy 48.85 meV per atom.

O9: a 5.367, b 6.627, c 8.960, α 82.5, β 72.2, γ 65.8
Cu 0.468 0.646 0.398
Cu 0.723 0.245 0.320
Si 0.534 0.324 0.602
Si 0.288 0.749 0.670
Zn 0.869 0.225 0.018
Zn 0.110 0.797 0.969
Cu 0.819 0.075 0.785
Cu 0.007 0.987 0.496
Zn 0.673 0.938 0.210
Zn 0.895 0.527 0.152
Cu 0.574 0.489 0.839
Zn 0.963 0.655 0.399
Zn 0.213 0.260 0.329
Si 0.022 0.333 0.622
Zn 0.775 0.756 0.687
Zn 0.379 0.219 0.015
Cu 0.595 0.805 0.980
Cu 0.310 0.077 0.787
Cu 0.499 0.990 0.501
Si 0.186 0.926 0.214
Cu 0.401 0.529 0.154
Cu 0.083 0.488 0.843
Energy 50.09 meV per atom.

O10: a 5.356, b 6.061, c 8.558, α 92.2, β 89.8, γ 90.8
Zn 0.502 0.351 0.389
Si 0.518 0.756 0.315
Si 0.521 0.645 0.629
Cu 0.498 0.246 0.672
Cu 0.508 0.790 0.028
Zn 0.511 0.208 0.972
Zn 0.261 0.929 0.799
Si 0.247 0.018 0.489
Cu 0.257 0.066 0.204
Zn 0.244 0.477 0.142
Cu 0.251 0.513 0.843
Zn 0.996 0.348 0.389
Cu 0.022 0.752 0.326
Zn 0.015 0.654 0.610
Si 0.978 0.242 0.687
Zn 0.998 0.788 0.025
Cu 0.001 0.202 0.970
Cu 0.754 0.925 0.790
Cu 0.748 0.987 0.502
Zn 0.764 0.069 0.204
Cu 0.752 0.481 0.155
Cu 0.754 0.515 0.852
Energy 55.37 meV per atom.

O11: a 2.695, b 6.078, c 8.493, α 93.5, β 90.0, γ 90.0
Si 0.500 0.652 0.614
Cu 0.500 0.242 0.675
Zn 0.500 0.357 0.382
Cu 0.500 0.759 0.336
Zn 0.500 0.192 0.976
Zn 0.500 0.787 0.036
Cu 0.000 0.068 0.211
Si 0.000 0.022 0.492
Cu 0.000 0.914 0.780
Zn 0.000 0.504 0.854
Cu 0.000 0.480 0.153
Energy 55.68 meV per atom.

O13: a 2.692, b 6.016, c 8.583, α 92.0, β 90.0, γ 90.0
Zn 0.500 0.327 0.604
Cu 0.500 0.733 0.672
Si 0.500 0.659 0.393
Cu 0.500 0.268 0.326
Cu 0.500 0.804 0.973
Zn 0.500 0.229 0.034
Zn 0.000 0.953 0.205
Cu 0.000 0.988 0.498
Si 0.000 0.033 0.795
Zn 0.000 0.484 0.849
Cu 0.000 0.545 0.161
Energy 56.02 meV per atom.

O14: a 2.654, b 6.049, c 8.611, α 91.5, β 90.0, γ 90.0
Zn 0.500 0.668 0.608
Si 0.500 0.243 0.683
Si 0.500 0.331 0.391
Cu 0.500 0.732 0.325
Zn 0.500 0.202 0.980
Zn 0.500 0.795 0.026
Cu 0.000 0.068 0.219
Cu 0.000 0.005 0.502
Cu 0.000 0.935 0.792
Cu 0.000 0.516 0.839
Zn 0.000 0.482 0.145
Energy 57.47 meV per atom.

O15: a 5.384, b 6.632, c 8.505, α 90.5, β 90.2, γ 114.0
Zn 0.170 0.331 0.612
Zn 0.364 0.737 0.672
Cu 0.331 0.683 0.378
Zn 0.133 0.274 0.323
Cu 0.390 0.795 0.971
Cu 0.096 0.202 0.028
Si 0.708 0.933 0.202
Cu 0.752 0.998 0.502
Cu 0.288 0.065 0.794
Zn 0.478 0.472 0.863
Cu 0.510 0.531 0.152
Si 0.663 0.317 0.613
Zn 0.872 0.741 0.682
Zn 0.793 0.640 0.397
Cu 0.625 0.248 0.326
Cu 0.895 0.795 0.976
Cu 0.599 0.206 0.033
Si 0.229 0.951 0.189
Zn 0.233 0.989 0.492
Si 0.770 0.060 0.811
Cu 0.977 0.467 0.847
Zn 0.004 0.526 0.146
Energy 58.29 meV per atom.

O16: a 2.659, b 6.080, c 8.600, α 87.4, β 90.0, γ 90.0
Zn 0.999 0.354 0.392
Cu 0.000 0.756 0.318
Si 1.000 0.675 0.602
Zn 0.000 0.262 0.676
Zn 0.000 0.760 0.024
Cu 0.000 0.208 0.981
Zn 0.500 0.949 0.804
Cu 0.500 0.005 0.499
Si 0.500 0.065 0.205
Cu 0.500 0.462 0.154
Cu 0.501 0.527 0.836
Energy 59.66 meV per atom.

O17: a 2.780, b 5.978, c 8.393, α 91.2, β 90.0, γ 90.0
Zn 0.500 0.332 0.396
Si 0.500 0.735 0.319
Zn 0.500 0.673 0.614
Cu 0.500 0.255 0.675
Cu 0.500 0.796 0.031
Cu 0.500 0.217 0.979
Zn 0.000 0.956 0.799
Cu 0.000 0.993 0.482
Si 0.000 0.066 0.188
Cu 0.000 0.480 0.156
Zn 0.000 0.520 0.853
Energy 62.33 meV per atom.

O18: a 2.647, b 6.175, c 8.466, α 89.6, β 90.0, γ 90.0
Zn 0.500 0.651 0.605
Cu 0.500 0.248 0.670
Si 0.500 0.345 0.385
Cu 0.500 0.741 0.319
Zn 0.500 0.208 0.975
Si 0.500 0.802 0.040
Cu 0.000 0.075 0.216
Zn 0.000 0.986 0.505
Cu 0.000 0.928 0.805
Zn 0.000 0.514 0.842
Cu 0.000 0.480 0.149
Energy 62.98 meV per atom.

O19: a 5.337, b 6.059, c 8.566, α 90.3, β 90.3, γ 90.0
Zn 0.509 0.346 0.399
Cu 0.507 0.740 0.316
Zn 0.506 0.660 0.608
Cu 0.498 0.253 0.684
Zn 0.499 0.773 0.023
Si 0.504 0.237 0.970
Zn 0.244 0.934 0.797
Zn 0.260 0.997 0.499
Si 0.248 0.052 0.198
Cu 0.256 0.455 0.151
Cu 0.247 0.519 0.844
Cu 0.012 0.325 0.386
Cu 0.016 0.741 0.320
Zn 0.001 0.658 0.598
Si 0.994 0.266 0.672
Cu 0.006 0.788 0.029
Cu 0.988 0.209 0.975
Zn 0.754 0.935 0.797
Cu 0.757 0.003 0.505
Zn 0.754 0.057 0.212
Si 0.778 0.486 0.161
Cu 0.761 0.526 0.846
Energy 64.22 meV per atom.

O20: a 2.795, b 5.958, c 8.390, α 91.6, β 90.0, γ 90.0
Zn 0.500 0.686 0.622
Zn 0.500 0.234 0.677
Zn 0.500 0.332 0.394
Si 0.500 0.731 0.321
Cu 0.500 0.212 0.978
Cu 0.500 0.792 0.034
Si 0.000 0.060 0.185
Cu 0.000 0.991 0.479
Cu 0.000 0.940 0.805
Zn 0.000 0.522 0.857
Cu 0.000 0.476 0.158
Energy 65.13 meV per atom.

O21: a 2.698, b 5.979, c 8.613, α 90.3, β 90.0, γ 90.0
Zn 0.000 0.344 0.611
Zn 0.000 0.769 0.676
Zn 0.000 0.671 0.388
Si 0.000 0.249 0.320
Cu 0.000 0.779 0.973
Zn 0.000 0.184 0.028
Cu 0.500 0.932 0.209
Cu 0.500 0.016 0.495
Cu 0.500 0.084 0.793
Si 0.500 0.483 0.862
Cu 0.500 0.513 0.156
Energy 66.64 meV per atom.

O22: a 2.675, b 6.125, c 8.497, α 89.3, β 90.0, γ 90.0
Zn 0.002 0.353 0.386
Cu 0.001 0.774 0.329
Zn 0.996 0.627 0.608
Cu 0.000 0.230 0.677
Cu 0.000 0.814 0.029
Si 0.000 0.203 0.969
Zn 0.500 0.904 0.789
Si 0.501 0.006 0.493
Cu 0.501 0.091 0.199
Zn 0.501 0.517 0.155
Cu 0.499 0.503 0.856
Energy 66.80 meV per atom.

## Every temperature

Canonical Monte Carlo (mchammer), cooling 16 boxes of 4×12×4 cells with 2112 shared sites, for about 118 kept sweeps at each temperature. Energies are from the lowest ordering in DFT, and ± is the standard error over the boxes. Vibrations are left out. The random limit has 97.77 meV per atom (± 7.93 over refits). That ± is of its height over the lowest ordering's fitted energy. The limit's entropy is 1.0362 k per atom, from which the rest is integrated. Its error grows on cooling, and can take it below zero
| T (K) | Energy (meV/atom) | Heat capacity (k per shared site) | Entropy (k/atom) | Free energy (meV/atom) |
| --- | --- | --- | --- | --- |
| 40000 | 96.00 ± 0.11 | 0.001 ± 0.000 | 1.0359 | −3474.82 |
| 16000 | 91.31 ± 0.07 | 0.006 ± 0.000 | 1.0336 | −1333.73 |
| 9000 | 85.46 ± 0.09 | 0.016 ± 0.001 | 1.0277 | −711.56 |
| 6000 | 79.84 ± 0.06 | 0.031 ± 0.002 | 1.0186 | −446.82 |
| 4000 | 72.36 ± 0.08 | 0.060 ± 0.003 | 1.0005 | −272.51 |
| 3000 | 65.96 ± 0.07 | 0.085 ± 0.003 | 0.9789 | −187.09 |
| 2400 | 60.45 ± 0.05 | 0.112 ± 0.004 | 0.9549 | −137.03 |
| 2000 | 55.73 ± 0.06 | 0.150 ± 0.007 | 0.9298 | −104.51 |
| 1700 | 51.29 ± 0.05 | 0.183 ± 0.012 | 0.9017 | −80.81 |
| 1450 | 46.85 ± 0.06 | 0.213 ± 0.011 | 0.8688 | −61.71 |
| 1200 | 41.97 ± 0.07 | 0.234 ± 0.015 | 0.8257 | −43.41 |
| 1050 | 38.30 ± 0.06 | 0.265 ± 0.015 | 0.7876 | −32.97 |
| 900 | 34.22 ± 0.09 | 0.289 ± 0.020 | 0.7388 | −23.08 |
| 780 | 30.56 ± 0.06 | 0.321 ± 0.023 | 0.6880 | −15.68 |
| 680 | 27.12 ± 0.09 | 0.407 ± 0.034 | 0.6331 | −9.98 |
| 600 | 24.19 ± 0.07 | 0.393 ± 0.034 | 0.5796 | −5.78 |
| 520 | 20.97 ± 0.09 | 0.459 ± 0.036 | 0.5127 | −2.00 |
| 450 | 17.66 ± 0.08 | 0.468 ± 0.042 | 0.4330 | 0.87 |
| 438 | 16.83 ± 0.08 | 0.461 ± 0.041 | 0.4113 | 1.30 |
| 420 | 16.00 ± 0.06 | 0.511 ± 0.049 | 0.3889 | 1.93 |
| 403 | 15.18 ± 0.07 | 0.508 ± 0.037 | 0.3658 | 2.48 |
| 390 | 14.42 ± 0.04 | 0.476 ± 0.031 | 0.3434 | 2.88 |
| 368 | 13.28 ± 0.06 | 0.470 ± 0.032 | 0.3085 | 3.49 |
| 350 | 12.40 ± 0.07 | 0.441 ± 0.034 | 0.2801 | 3.95 |
| 340 | 11.81 ± 0.06 | 0.526 ± 0.082 | 0.2602 | 4.18 |
| 333 | 11.24 ± 0.09 | 0.493 ± 0.089 | 0.2407 | 4.34 |
| 315 | 10.06 ± 0.06 | 0.434 ± 0.047 | 0.1984 | 4.68 |
| 300 | 9.26 ± 0.07 | 0.348 ± 0.026 | 0.1682 | 4.91 |
| 280 | 8.40 ± 0.09 | 0.260 ± 0.022 | 0.1337 | 5.18 |
| 260 | 7.80 ± 0.06 | 0.218 ± 0.036 | 0.1077 | 5.38 |
| 225 | 7.09 ± 0.05 | 0.069 ± 0.010 | 0.0738 | 5.66 |
| 195 | 6.70 ± 0.05 | 0.052 ± 0.011 | 0.0519 | 5.83 |
| 170 | 6.41 ± 0.06 | 0.041 ± 0.008 | 0.0336 | 5.92 |
| 145 | 6.24 ± 0.05 | 0.028 ± 0.006 | 0.0210 | 5.98 |
| 125 | 6.11 ± 0.05 | 0.014 ± 0.004 | 0.0097 | 6.01 |
| 105 | 6.03 ± 0.03 | 0.015 ± 0.003 | 0.0013 | 6.02 |
| 90 | 5.97 ± 0.04 | 0.010 ± 0.002 | −0.0061 | 6.01 |
| 75 | 5.93 ± 0.03 | 0.004 ± 0.001 | −0.0112 | 6.00 |
| 62 | 5.91 ± 0.03 | 0.006 ± 0.002 | −0.0148 | 5.99 |
| 50 | 5.89 ± 0.03 | 0.004 ± 0.002 | −0.0199 | 5.97 |
| 40 | 5.88 ± 0.03 | 0.005 ± 0.003 | −0.0226 | 5.95 |

Order of Si/Cu/Zn in those boxes. α is the Warren–Cowley parameter of a shell, with its number of neighbours: negative where unlike neighbours are commoner than by chance. The strongest wave's share of the occupations' variance, and the correlation beyond a quarter of the box along each axis (a root mean square), are near 0 without long-range order. Both leave out the order that comes from each element's preference for kinds of site, which the next table has, so they are also 0 in a crystal that is fully ordered in that way
| T (K) | α at 2.63 Å (11.6) | α at 3.72 Å (6.18) | α at 4.52 Å (19.5) | α at 5.10 Å (16.7) | α at 5.88 Å (13.8) | Strongest wave | Far along a | Far along b | Far along c |
| --- | --- | --- | --- | --- | --- | --- | --- | --- | --- |
| 40000 | −0.004 | 0.000 | −0.001 | 0.000 | −0.001 | 0.017 | 0.02 | 0.02 | 0.02 |
| 16000 | −0.010 | −0.001 | 0.001 | 0.001 | −0.003 | 0.017 | 0.02 | 0.02 | 0.02 |
| 9000 | −0.016 | 0.000 | 0.001 | 0.001 | −0.004 | 0.017 | 0.02 | 0.02 | 0.02 |
| 6000 | −0.022 | 0.001 | 0.002 | 0.001 | −0.006 | 0.017 | 0.02 | 0.02 | 0.02 |
| 4000 | −0.031 | 0.007 | 0.002 | 0.004 | −0.008 | 0.017 | 0.02 | 0.02 | 0.02 |
| 3000 | −0.037 | 0.013 | 0.003 | 0.005 | −0.012 | 0.017 | 0.02 | 0.02 | 0.02 |
| 2400 | −0.043 | 0.020 | 0.004 | 0.007 | −0.015 | 0.017 | 0.02 | 0.02 | 0.02 |
| 2000 | −0.048 | 0.028 | 0.005 | 0.009 | −0.018 | 0.018 | 0.02 | 0.02 | 0.02 |
| 1700 | −0.052 | 0.035 | 0.003 | 0.010 | −0.021 | 0.018 | 0.02 | 0.02 | 0.02 |
| 1450 | −0.057 | 0.045 | 0.003 | 0.010 | −0.025 | 0.018 | 0.02 | 0.02 | 0.02 |
| 1200 | −0.063 | 0.060 | 0.002 | 0.013 | −0.029 | 0.019 | 0.02 | 0.02 | 0.02 |
| 1050 | −0.066 | 0.072 | 0.000 | 0.015 | −0.032 | 0.019 | 0.03 | 0.02 | 0.02 |
| 900 | −0.071 | 0.088 | −0.002 | 0.016 | −0.039 | 0.021 | 0.03 | 0.02 | 0.02 |
| 780 | −0.077 | 0.111 | −0.008 | 0.019 | −0.045 | 0.024 | 0.03 | 0.03 | 0.02 |
| 680 | −0.082 | 0.134 | −0.013 | 0.022 | −0.053 | 0.032 | 0.04 | 0.04 | 0.03 |
| 600 | −0.087 | 0.159 | −0.021 | 0.027 | −0.060 | 0.041 | 0.04 | 0.04 | 0.03 |
| 520 | −0.094 | 0.203 | −0.036 | 0.035 | −0.072 | 0.051 | 0.04 | 0.06 | 0.04 |
| 450 | −0.106 | 0.267 | −0.058 | 0.048 | −0.084 | 0.077 | 0.06 | 0.11 | 0.05 |
| 438 | −0.110 | 0.285 | −0.063 | 0.051 | −0.090 | 0.101 | 0.06 | 0.15 | 0.06 |
| 420 | −0.115 | 0.308 | −0.072 | 0.055 | −0.094 | 0.112 | 0.06 | 0.16 | 0.06 |
| 403 | −0.119 | 0.331 | −0.082 | 0.059 | −0.097 | 0.124 | 0.08 | 0.17 | 0.08 |
| 390 | −0.125 | 0.356 | −0.091 | 0.063 | −0.102 | 0.133 | 0.09 | 0.19 | 0.08 |
| 368 | −0.133 | 0.394 | −0.104 | 0.067 | −0.107 | 0.134 | 0.09 | 0.20 | 0.09 |
| 350 | −0.140 | 0.424 | −0.115 | 0.070 | −0.111 | 0.133 | 0.09 | 0.21 | 0.09 |
| 340 | −0.146 | 0.448 | −0.124 | 0.073 | −0.116 | 0.139 | 0.10 | 0.21 | 0.09 |
| 333 | −0.152 | 0.474 | −0.132 | 0.075 | −0.122 | 0.142 | 0.09 | 0.22 | 0.09 |
| 315 | −0.164 | 0.525 | −0.149 | 0.079 | −0.131 | 0.148 | 0.09 | 0.23 | 0.09 |
| 300 | −0.173 | 0.562 | −0.161 | 0.081 | −0.139 | 0.152 | 0.09 | 0.24 | 0.09 |
| 280 | −0.183 | 0.600 | −0.173 | 0.083 | −0.146 | 0.158 | 0.09 | 0.25 | 0.10 |
| 260 | −0.190 | 0.626 | −0.182 | 0.085 | −0.151 | 0.163 | 0.10 | 0.26 | 0.10 |
| 225 | −0.198 | 0.656 | −0.191 | 0.086 | −0.158 | 0.168 | 0.10 | 0.27 | 0.10 |
| 195 | −0.203 | 0.670 | −0.195 | 0.087 | −0.160 | 0.171 | 0.10 | 0.27 | 0.10 |
| 170 | −0.207 | 0.683 | −0.200 | 0.087 | −0.164 | 0.173 | 0.10 | 0.27 | 0.11 |
| 145 | −0.209 | 0.690 | −0.202 | 0.087 | −0.165 | 0.175 | 0.11 | 0.28 | 0.11 |
| 125 | −0.211 | 0.694 | −0.203 | 0.087 | −0.166 | 0.176 | 0.11 | 0.28 | 0.11 |
| 105 | −0.212 | 0.697 | −0.204 | 0.087 | −0.167 | 0.177 | 0.11 | 0.28 | 0.11 |
| 90 | −0.213 | 0.699 | −0.204 | 0.087 | −0.167 | 0.177 | 0.11 | 0.28 | 0.11 |
| 75 | −0.214 | 0.700 | −0.205 | 0.087 | −0.168 | 0.178 | 0.11 | 0.28 | 0.11 |
| 62 | −0.214 | 0.702 | −0.205 | 0.087 | −0.168 | 0.178 | 0.11 | 0.28 | 0.11 |
| 50 | −0.214 | 0.703 | −0.205 | 0.087 | −0.168 | 0.178 | 0.11 | 0.28 | 0.11 |
| 40 | −0.214 | 0.704 | −0.205 | 0.087 | −0.168 | 0.179 | 0.11 | 0.28 | 0.11 |

The three sizes side by side, as 2×6×2 / 4×6×2 / 4×12×4 cells, with about 2667 / 2667 / 118 kept sweeps at each temperature. A larger box whose energy stays above a smaller one's may have fallen out of equilibrium, and its entropy is then too high
| T (K) | Energy (meV/atom) | Heat capacity (k per shared site) | Strongest wave of Si/Cu/Zn |
| --- | --- | --- | --- |
| 40000 | 95.21 / 95.70 / 96.00 | 0.00 / 0.00 / 0.00 | 0.11 / 0.06 / 0.02 |
| 16000 | 90.65 / 91.02 / 91.31 | 0.01 / 0.01 / 0.01 | 0.11 / 0.06 / 0.02 |
| 9000 | 85.10 / 85.36 / 85.46 | 0.02 / 0.02 / 0.02 | 0.11 / 0.06 / 0.02 |
| 6000 | 79.50 / 79.57 / 79.84 | 0.03 / 0.03 / 0.03 | 0.11 / 0.06 / 0.02 |
| 4000 | 71.97 / 72.18 / 72.36 | 0.06 / 0.06 / 0.06 | 0.11 / 0.06 / 0.02 |
| 3000 | 65.49 / 65.83 / 65.96 | 0.09 / 0.09 / 0.08 | 0.11 / 0.06 / 0.02 |
| 2400 | 60.13 / 60.29 / 60.45 | 0.12 / 0.12 / 0.11 | 0.11 / 0.06 / 0.02 |
| 2000 | 55.42 / 55.60 / 55.73 | 0.16 / 0.15 / 0.15 | 0.11 / 0.06 / 0.02 |
| 1700 | 51.09 / 51.19 / 51.29 | 0.19 / 0.18 / 0.18 | 0.11 / 0.06 / 0.02 |
| 1450 | 46.72 / 46.95 / 46.85 | 0.22 / 0.21 / 0.21 | 0.11 / 0.06 / 0.02 |
| 1200 | 41.58 / 41.74 / 41.97 | 0.26 / 0.26 / 0.23 | 0.11 / 0.06 / 0.02 |
| 1050 | 37.89 / 38.17 / 38.30 | 0.30 / 0.30 / 0.26 | 0.11 / 0.06 / 0.02 |
| 900 | 33.78 / 34.17 / 34.22 | 0.34 / 0.34 / 0.29 | 0.11 / 0.07 / 0.02 |
| 780 | 30.18 / 30.46 / 30.56 | 0.38 / 0.36 / 0.32 | 0.12 / 0.07 / 0.02 |
| 680 | 26.55 / 26.84 / 27.12 | 0.43 / 0.45 / 0.41 | 0.13 / 0.08 / 0.03 |
| 600 | 23.44 / 23.64 / 24.19 | 0.46 / 0.47 / 0.39 | 0.14 / 0.10 / 0.04 |
| 520 | 20.25 / 20.21 / 20.97 | 0.49 / 0.49 / 0.46 | 0.17 / 0.12 / 0.05 |
| 450 | 17.24 / 17.16 / 17.66 | 0.51 / 0.55 / 0.47 | 0.19 / 0.14 / 0.08 |
| 438 | 16.73 / 16.51 / 16.83 | 0.48 / 0.53 / 0.46 | 0.19 / 0.15 / 0.10 |
| 420 | 15.55 / 15.63 / 16.00 | 0.58 / 0.56 / 0.51 | 0.18 / 0.15 / 0.11 |
| 403 | 14.90 / 14.80 / 15.18 | 0.60 / 0.56 / 0.51 | 0.19 / 0.15 / 0.12 |
| 390 | 14.31 / 14.10 / 14.42 | 0.57 / 0.60 / 0.48 | 0.19 / 0.14 / 0.13 |
| 368 | 13.25 / 12.61 / 13.28 | 0.53 / 0.59 / 0.47 | 0.21 / 0.13 / 0.13 |
| 350 | 11.91 / 11.77 / 12.40 | 0.62 / 0.61 / 0.44 | 0.19 / 0.14 / 0.13 |
| 340 | 11.41 / 11.21 / 11.81 | 0.69 / 0.66 / 0.53 | 0.18 / 0.14 / 0.14 |
| 333 | 10.90 / 10.80 / 11.24 | 0.69 / 0.70 / 0.49 | 0.18 / 0.15 / 0.14 |
| 315 | 9.95 / 9.77 / 10.06 | 0.52 / 0.60 / 0.43 | 0.16 / 0.17 / 0.15 |
| 300 | 9.36 / 8.90 / 9.26 | 0.55 / 0.52 / 0.35 | 0.17 / 0.19 / 0.15 |
| 280 | 7.32 / 8.11 / 8.40 | 0.90 / 0.32 / 0.26 | 0.18 / 0.20 / 0.16 |
| 260 | 5.87 / 7.18 / 7.80 | 0.14 / 0.37 / 0.22 | 0.18 / 0.21 / 0.16 |
| 225 | 5.59 / 5.90 / 7.09 | 0.02 / 0.18 / 0.07 | 0.18 / 0.22 / 0.17 |
| 195 | 5.56 / 5.57 / 6.70 | 0.00 / 0.01 / 0.05 | 0.18 / 0.22 / 0.17 |
| 170 | 5.56 / 5.56 / 6.41 | 0.00 / 0.00 / 0.04 | 0.18 / 0.22 / 0.17 |
| 145 | 5.56 / 5.56 / 6.24 | 0.00 / 0.00 / 0.03 | 0.18 / 0.22 / 0.18 |
| 125 | 5.56 / 5.56 / 6.11 | 0.00 / 0.00 / 0.01 | 0.18 / 0.22 / 0.18 |
| 105 | 5.56 / 5.56 / 6.03 | 0.00 / 0.00 / 0.02 | 0.18 / 0.22 / 0.18 |
| 90 | 5.56 / 5.56 / 5.97 | 0.00 / 0.00 / 0.01 | 0.18 / 0.22 / 0.18 |
| 75 | 5.56 / 5.56 / 5.93 | 0.00 / 0.00 / 0.00 | 0.18 / 0.22 / 0.18 |
| 62 | 5.56 / 5.56 / 5.91 | 0.00 / 0.00 / 0.01 | 0.18 / 0.22 / 0.18 |
| 50 | 5.56 / 5.56 / 5.89 | 0.00 / 0.00 / 0.00 | 0.18 / 0.22 / 0.18 |
| 40 | 5.56 / 5.56 / 5.88 | 0.00 / 0.00 / 0.00 | 0.18 / 0.22 / 0.18 |
